# A search for the whole electrode reaction for S32: TlAgAs3AuO9

Its self-consistent runs, the preliminary ones and those for corrections included. Energies and band edges depend on the cutoff and k-points, and different programs and functionals share no zero
| Program | Functional | Cutoff (eV) | Cell | Å³/atom | k-points | Energy (eV) | Pressure (GPa) | Largest force (eV/Å) |
| --- | --- | --- | --- | --- | --- | --- | --- | --- |
| VASP | r2scan+rvv10 (spin) | 500 | Ag2As2O6 | 11.935 | 10 | −111.01856 |  | 0.0536 |
| VASP | r2scan+rvv10 | 600 | Ag2As2O6 | 11.796 | 10 | −111.06382 | −0.018 | 0.0088 |
| VASP | r2scan+rvv10 | 600 | Ag2As2O6 | 11.796 | 36 | −111.06503 | −0.004 | 0.0078 |
| VASP | r2scan+rvv10 | 600 | Ag2As2O6 | 11.796 | 35 | −111.06518 | −0.006 | 0.0077 |
| VASP | r2scan+rvv10 (spin) | 500 | As4O12Tl2 | 12.774 | 8 | −254.77823 |  | 0.0835 |
| VASP | r2scan+rvv10 | 600 | As4O12Tl2 | 12.585 | 8 | −254.80354 | −0.042 | 0.0147 |
| VASP | r2scan+rvv10 | 600 | As4O12Tl2 | 12.585 | 17 | −254.80524 | −0.008 | 0.0312 |
| VASP | r2scan+rvv10 (spin) | 500 | Li16Ag10 | 16.644 | 4 | −255.78472 |  | 0.0268 |
| VASP | r2scan+rvv10 | 600 | Li16Ag10 | 16.288 | 4 | −256.07213 | 0.004 | 0.0158 |
| VASP | r2scan+rvv10 (spin) | 500 | Li16Ag10 | 16.288 | 8 | −255.66949 |  | 0.0608 |
| VASP | r2scan+rvv10 | 500 | Li16Ag10 | 16.288 | 8 | −255.66948 |  | 0.0631 |
| VASP | r2scan+rvv10 | 600 | Li16Ag10 | 16.288 | 10 | −255.95654 | 0.004 | 0.0564 |
| VASP | r2scan+rvv10 (spin) | 500 | Li6As2 | 15.905 | 10 | −59.47556 |  | 0.0270 |
| VASP | r2scan+rvv10 | 600 | Li6As2 | 15.836 | 8 | −59.46528 | −0.003 | 0.0033 |
| VASP | r2scan+rvv10 | 600 | Li6As2 | 15.836 | 24 | −59.50529 | −0.176 | 0.0012 |
| VASP | r2scan+rvv10 (spin) | 500 | Li3Au1 | 15.498 | 8 | −63.04954 |  | 0.0000 |
| VASP | r2scan+rvv10 | 600 | Li3Au1 | 15.122 | 10 | −63.08870 | 0.014 | 0.0000 |
| VASP | r2scan+rvv10 | 600 | Li3Au1 | 15.122 | 72 | −63.06380 | −0.080 | 0.0000 |
| VASP | r2scan+rvv10 (spin) | 500 | Li2O1 | 7.961 | 16 | −19.90133 |  | 0.0000 |
| VASP | r2scan+rvv10 | 600 | Li2O1 | 7.968 | 10 | −19.90801 | 0.002 | 0.0000 |
| VASP | r2scan+rvv10 | 600 | Li2O1 | 7.968 | 35 | −19.90823 | 0.003 | 0.0000 |
| VASP | r2scan+rvv10 (spin) | 500 | Li26Tl6 | 18.381 | 3 | −428.03733 |  | 0.1076 |
| VASP | r2scan+rvv10 | 600 | Li26Tl6 | 18.016 | 3 | −428.42109 | 0.024 | 0.0071 |
| VASP | r2scan+rvv10 | 600 | Li26Tl6 | 18.016 | 10 | −428.09430 | −0.121 | 0.0305 |
| VASP | r2scan+rvv10 (spin) | 500 | Li3Tl1 | 18.099 | 8 | −65.79491 |  | 0.0000 |
| VASP | r2scan+rvv10 (spin) | 600 | Li3Tl1 | 18.146 | 10 | −65.77781 | −0.000 | 0.0000 |
| VASP | r2scan+rvv10 (spin) | 600 | Li3Tl1 | 18.147 | 10 | −65.77781 | −0.007 | 0.0000 |
| VASP | r2scan+rvv10 | 600 | Li3Tl1 | 18.146 | 72 | −65.81104 | −0.150 | 0.0000 |
| VASP | r2scan+rvv10 (spin) | 500 | Li2Ag1Au1 | 15.154 | 8 | −77.73357 |  | 0.0000 |
| VASP | r2scan+rvv10 | 600 | Li2Ag1Au1 | 14.750 | 10 | −77.70349 | 0.022 | 0.0000 |
| VASP | r2scan+rvv10 (spin) | 500 | Li2Ag1Au1 | 14.750 | 22 | −77.71403 |  | 0.0000 |
| VASP | r2scan+rvv10 | 500 | Li2Ag1Au1 | 14.750 | 22 | −77.71402 |  | 0.0000 |
| VASP | r2scan+rvv10 | 600 | Li2Ag1Au1 | 14.750 | 72 | −77.70596 | 0.130 | 0.0000 |
